# A swap for F3-1: Sr5Ti9Hg3PbO27

Its self-consistent runs, the preliminary ones and those for corrections included. Energies and band edges depend on the cutoff and k-points, and different programs and functionals share no zero. A gap that is reported also takes in k-points off these meshes
| Program | Functional | Cutoff (eV) | Cell | Å³/atom | k-points | Energy (eV) | Band edges on its mesh (eV) | Pressure (GPa) | Largest force (eV/Å) |
| --- | --- | --- | --- | --- | --- | --- | --- | --- | --- |
| Our DFT code | r2scan+rvv10 | 500 | Sr5Pb1Hg3Ti9O27 | 11.768 | 13 | −109097.49494 | 10.3374 12.5816 | −0.051 | 0.0620 |
| Our DFT code | r2scan+rvv10 | 500 | Sr5Pb1Hg3Ti9O27 | 11.748 | 13 | −109097.49770 | 10.3737 12.5984 | −0.001 | 0.0067 |
| Our DFT code | r2scan+rvv10 | 500 | Sr5Pb1Hg3Ti9O27 | 11.748 | 42 | −109097.49777 | 10.3674 12.5802 | −0.001 | 0.0070 |
| Our DFT code | r2scan+rvv10 | 500 | Sr15Pb3Hg9Ti27O81 | 11.748 | 6 | −327292.48392 | 10.3202 12.6085 | −0.035 | 0.0232 |
| Our DFT code | r2scan+rvv10 (spin) | 500 | Sr15Pb3Hg9Ti27O81 | 11.748 | 6 | −327292.48392 | 10.3202 12.6085 | −0.035 | 0.0232 |
| Our DFT code | r2scan+rvv10 (spin) | 500 | Sr15Pb3Hg9Ti27O81 | 11.748 | 6 | −327292.48392 | 10.3202 12.6086 | −0.035 | 0.0232 |
| Our DFT code | r2scan+rvv10 | 500 | Sr15Pb3Hg9Ti27O81 | 11.748 | 6 | −327292.47828 | 10.3048 12.6087 | −0.045 | 0.0284 |
| Our DFT code | r2scan+rvv10 (spin) | 500 | Sr15Pb3Hg9Ti27O81 | 11.748 | 6 | −327292.47828 | 10.3048 12.6087 | −0.045 | 0.0284 |
| Our DFT code | r2scan+rvv10 | 500 | Sr15Pb3Hg9Ti27O81 | 11.748 | 6 | −327292.47579 | 10.3075 12.6082 | −0.067 | 0.0061 |
| Our DFT code | r2scan+rvv10 (spin) | 500 | Sr15Pb3Hg9Ti27O81 | 11.748 | 6 | −327292.47579 | 10.3075 12.6082 | −0.067 | 0.0061 |
| Our DFT code | r2scan+rvv10 | 500 | Sr5Pb1Hg3Ti9O27 | 11.748 | 28 | −109097.49782 | 10.3632 12.5802 | −0.001 | 0.0070 |
| Our DFT code | r2scan+rvv10 | 500 | Sr5Pb1Hg3Ti9O27 | 11.748 | 13 | −109097.49770 | 10.3737 12.5984 |  |  |
| Our DFT code | r2scan+rvv10 | 500 | Sr5Pb1Hg3Ti9O27 | 11.748 | 14 | −109097.49759 | 10.3798 12.5983 | −0.001 | 0.0067 |
| Our DFT code | r2scan+rvv10 | 500 | Sr15Pb3Hg9Ti27O81 | 11.748 | 10 | −327292.48459 | 10.3115 12.5882 | −0.035 | 0.0232 |
| Our DFT code | r2scan+rvv10 | 500 | Sr15Pb3Hg9Ti27O81 | 11.748 | 10 | −327292.47883 | 10.3081 12.5895 | −0.045 | 0.0285 |
| Our DFT code | r2scan+rvv10 | 500 | Sr15Pb3Hg9Ti27O81 | 11.748 | 10 | −327292.47628 | 10.2991 12.5804 | −0.067 | 0.0062 |
| Our DFT code | r2scan+rvv10 | 500 | Sr15Pb3Hg9Ti27O81 | 11.748 | 6 | −327292.49276 | 10.3785 12.5975 | 0.005 | 0.0057 |
